# Phonons of LuB2SbO6 in DFT: Lu3B8Sb5O24

Calculated with VASP (r²SCAN+rVV10) and phonopy.

## The displacements

| Run | Atom | Displacement (Å) | Energy above the undisplaced cell (meV) | Restoring force over displacement (eV/Å²) | Electronic steps |
| --- | --- | --- | --- | --- | --- |
| 1 | B 1 | 0.0166 0.0000 0.0112 | 9.28 | 44.475 | 25 |
| 2 | B 1 | −0.0034 0.0000 0.0197 | 7.17 | 28.708 | 22 |
| 3 | B 1 | 0.0016 −0.0175 −0.0096 | 8.67 | 44.198 | 21 |
| 4 | O 17 | 0.0166 0.0000 0.0112 | 2.68 | 10.625 | 21 |
| 5 | O 17 | −0.0034 0.0000 0.0197 | 3.95 | 18.973 | 36 |
| 6 | O 17 | 0.0016 −0.0175 −0.0096 | 8.16 | 36.118 | 25 |
| 7 | O 33 | 0.0166 0.0000 0.0112 | 5.62 | 26.707 | 34 |
| 8 | O 33 | −0.0034 0.0000 0.0197 | 4.46 | 22.146 | 41 |
| 9 | O 33 | 0.0016 −0.0175 −0.0096 | 5.97 | 22.909 | 38 |
| 10 | O 49 | 0.0166 0.0000 0.0112 | 7.99 | 34.475 | 45 |
| 11 | O 49 | −0.0034 0.0000 0.0197 | 3.32 | 11.990 | 31 |
| 12 | O 49 | 0.0016 −0.0175 −0.0096 | 2.06 | 9.093 | 5 |
| 13 | Sb 65 | 0.0016 −0.0175 −0.0096 | 5.57 | 23.136 | 23 |
| 14 | Sb 65 | 0.0166 0.0000 0.0112 | 3.65 | 14.271 | 23 |
| 15 | Lu 73 | 0.0016 −0.0175 −0.0096 | 1.54 | 15.757 | 80 |
| 16 | Lu 73 | 0.0166 0.0000 0.0112 | 2.10 | 12.882 | 37 |
| 17 | B 1 | −0.0166 0.0000 −0.0112 | 9.08 | 42.726 | 25 |
| 18 | B 1 | 0.0034 0.0000 −0.0197 | 5.89 | 29.010 | 22 |
| 19 | B 1 | −0.0016 0.0175 0.0096 | 10.65 | 45.825 | 30 |
| 20 | O 17 | −0.0166 0.0000 −0.0112 | 3.17 | 10.851 | 23 |
| 21 | O 17 | 0.0034 0.0000 −0.0197 | 4.91 | 19.003 | 23 |
| 22 | O 17 | −0.0016 0.0175 0.0096 | 7.30 | 33.462 | 22 |
| 23 | O 33 | −0.0166 0.0000 −0.0112 | 6.13 | 25.711 | 22 |
| 24 | O 33 | 0.0034 0.0000 −0.0197 | 5.64 | 21.843 | 36 |
| 25 | O 33 | −0.0016 0.0175 0.0096 | 5.05 | 24.258 | 26 |
| 26 | O 49 | −0.0166 0.0000 −0.0112 | 7.23 | 37.026 | 35 |
| 27 | O 49 | 0.0034 0.0000 −0.0197 | 3.05 | 11.644 | 27 |
| 28 | O 49 | −0.0016 0.0175 0.0096 | 2.98 | 9.442 | 32 |
| 29 | Sb 65 | −0.0016 0.0175 0.0096 | 5.47 | 24.401 | 23 |
| 30 | Lu 73 | −0.0016 0.0175 0.0096 | 3.89 | 16.094 | 25 |
| 31 | Sb 65 | −0.0166 0.0000 −0.0112 | 3.64 | 14.266 | 22 |
| 32 | Lu 73 | −0.0166 0.0000 −0.0112 | 3.20 | 12.698 | 33 |

## The run that the report quotes

```
DAV:  19    -0.110900437228E+04    0.28148E-04   -0.37999E-05   960   0.160E-01    0.656E-02
DAV:  20    -0.110900434059E+04    0.31695E-04   -0.42042E-05   824   0.367E-01    0.357E-02
DAV:  21    -0.110900433656E+04    0.40230E-05   -0.70982E-05   952   0.657E-02    0.251E-02
DAV:  22    -0.110900436757E+04   -0.31011E-04   -0.27136E-04  1080   0.417E-02    0.211E-02
DAV:  23    -0.110900437206E+04   -0.44842E-05   -0.80307E-05   920   0.536E-02    0.300E-02
DAV:  24    -0.110900437454E+04   -0.24826E-05   -0.35390E-05   904   0.267E-02    0.331E-02
DAV:  25    -0.110900437470E+04   -0.16166E-06   -0.22162E-06   592   0.284E-02
   1 F= -.11090044E+04 E0= -.11090044E+04  d E =-.590748E-17
```

```
  FREE ENERGIE OF THE ION-ELECTRON SYSTEM (eV)
  ---------------------------------------------------
  free  energy   TOTEN  =     -1109.00437470 eV

  energy  without entropy=    -1109.00437470  energy(sigma->0) =    -1109.00437470
 POSITION                                       TOTAL-FORCE (eV/Angst)
 -----------------------------------------------------------------------------------
      4.20719     -1.38896     12.31271        -0.764086      0.002861     -0.428885
      5.09214     -1.38896      7.00742         0.033752     -0.036554     -0.028382
      0.70356     -6.21889      7.00590         0.044994     -0.042739     -0.031445
      1.60511     -6.21889      1.71177         0.046902     -0.036737     -0.026052
      2.33270     -1.38896      0.93681        -0.010666     -0.039425      0.041514
      1.43116     -1.38896      6.23094        -0.028449     -0.037821      0.033892
      6.72128     -6.21889      0.93832        -0.044753     -0.040272      0.028372
      5.81974     -6.21889      6.23245        -0.045276     -0.040963      0.029205
      4.64137     -8.27088      9.65448         0.034122      0.034482     -0.036309
      5.54291     -8.27088      4.36035         0.027340      0.029758     -0.026153
      0.25279     -3.44096      9.65297         0.059361      0.034062     -0.016633
      1.15433     -3.44096      4.35884         0.045173      0.040801     -0.032673
      2.78347     -8.27088     -1.71026        -0.034592      0.037685      0.030450
      1.88193     -8.27088      3.58387        -0.031764      0.037874      0.031664
      6.27051     -3.44096      3.58539        -0.073067      0.012977      0.044620
      5.36897     -3.44096      8.87952        -0.050710      0.040160      0.029986
      3.49737     -0.43371     12.97463         0.115759     -0.038616      0.044880
      4.39892     -0.43371      7.68050        -0.008035      0.009681      0.015043
      0.01034     -5.26363      7.67899        -0.016781      0.016547      0.016800
      0.91188     -5.26363      2.38486        -0.014611      0.009768      0.018745
      1.22284     -0.43371     10.85199        -0.003070      0.014275     -0.022163
      2.12438     -0.43371      5.55785         0.006782      0.008544     -0.017799
      5.61142     -5.26363     10.85350         0.016935      0.012578     -0.016664
      6.51296     -5.26363      5.55937         0.014405      0.012911     -0.020811
      3.47670     -9.22613     -2.38334         0.010258     -0.008260     -0.017871
      2.57515     -9.22613      2.91079         0.005962     -0.005907     -0.021537
      6.96373     -4.39621      2.91230         0.017999      0.006098     -0.023487
      6.06219     -4.39621      8.20643         0.014731     -0.011001     -0.018920
      5.75123     -9.22613     -0.26070        -0.011734     -0.008095      0.024912
      4.84969     -9.22613      5.03344        -0.002237      0.004284      0.013525
      1.36265     -4.39621     -0.26221        -0.018458     -0.009664      0.015140
      0.46111     -4.39621      5.03192        -0.016563     -0.009780      0.023996
      3.58786     -2.14874     11.27149         0.119438      0.093527      0.212065
      4.48940     -2.14874      5.97735        -0.011008      0.016932      0.021202
      0.10082     -6.97866      5.97584        -0.014083      0.017379      0.021881
      1.00237     -6.97866      0.68171        -0.017640      0.010201      0.020163
      2.93544     -2.14874      1.96687        -0.008761      0.028717     -0.020455
      2.03390     -2.14874      7.26100         0.008495      0.016776     -0.027291
      7.32402     -6.97866      1.96838         0.014570      0.016784     -0.020446
      6.42248     -6.97866      7.26252         0.016349      0.014734     -0.021680
      3.38621     -7.51110     -0.68020         0.010940     -0.017778     -0.021892
      2.48467     -7.51110      4.61394         0.010622     -0.017053     -0.022611
      6.87325     -2.68118      4.61545         0.019041     -0.004729     -0.038443
      5.97171     -2.68118      9.90958         0.021903     -0.014780     -0.014111
      4.03863     -7.51110      8.62442        -0.013213     -0.013422      0.024018
      4.94017     -7.51110      3.33029        -0.011471     -0.013962      0.019781
     -0.34995     -2.68118      8.62291        -0.030374     -0.005315      0.007931
      0.55159     -2.68118      3.32877        -0.015049     -0.016440      0.022865
      2.43673     -3.06902      4.67697        -0.021863     -0.019085     -0.012814
      1.53519     -3.06902      9.97110        -0.037484     -0.023311     -0.024361
      6.82531     -7.89894      4.67848        -0.008960     -0.016669     -0.009442
      5.92377     -7.89894      9.97262        -0.013141     -0.019474     -0.012394
      4.98811     -3.06902      3.26725         0.044482     -0.019104      0.029324
      4.08657     -3.06902      8.56138         0.023184     -0.022005      0.005305
      1.50108     -7.89894     -2.02839         0.014656     -0.017760      0.011962
      0.59953     -7.89894      3.26574         0.012574     -0.021263      0.010889
      1.98596     -6.59082      7.32404        -0.022335      0.020338     -0.014318
      2.88750     -6.59082      2.02991        -0.022889      0.015389     -0.012822
      5.47299     -1.76090     12.61968         0.411989     -0.086859      0.103348
      6.37454     -1.76090      7.32555        -0.014232      0.018614     -0.013134
      4.53734     -6.59082      5.91432         0.021141      0.020447      0.015206
      5.43889     -6.59082      0.62019         0.021929      0.018163      0.013546
      0.14876     -1.76090      5.91281         0.005382      0.016673      0.018925
      1.05031     -1.76090      0.61867        -0.002527      0.025501     -0.008105
      4.16319     -3.58815      1.32505         0.050600      0.065293     -0.023627
      3.26165     -3.58815      6.61918         0.001977      0.008852      0.004375
      0.67616     -8.41807     -3.97060         0.000415      0.012683      0.002130
     -0.22539     -8.41807      1.32353        -0.000796      0.027745     -0.003161
      2.81088     -6.07169      9.26624         0.001632     -0.006278      0.001960
      3.71242     -6.07169      3.97211        -0.000229     -0.008212     -0.003125
     -1.57770     -1.24177      9.26473         0.055140     -0.005031      0.094151
     -0.67616     -1.24177      3.97060        -0.001143     -0.010844     -0.009341
      3.71242     -1.22207      3.97211         0.004137      0.008155     -0.017868
      2.81088     -1.22207      9.26624         0.018539     -0.002646      0.042996
      0.22539     -6.05199     -1.32353         0.001907      0.005285     -0.000223
     -0.67616     -6.05199      3.97060        -0.000269      0.010681     -0.003704
      3.26165     -8.43778      6.61918         0.012491     -0.033009     -0.001160
      4.16319     -8.43778      1.32505         0.001311     -0.009390      0.004120
     -1.12693     -3.60785      6.61767         0.020357     -0.048668     -0.018349
     -0.22539     -3.60785      1.32353         0.002644     -0.015298      0.009778
 -----------------------------------------------------------------------------------
    total drift:                                0.000747     -0.001644     -0.001238
```

## Frequencies at the wave vectors that the supercell holds, in THz

(0.000, 0.500, 0.500): 1.44 2.33 2.65 2.73 3.08 3.30 3.96 4.09 4.63 4.65 4.84 5.57 6.25 6.41 6.53 6.97 7.03 7.26 7.30 8.03 8.08 8.21 8.78 8.80 9.57 9.94 9.95 10.34 10.85 10.88 10.90 12.88 14.03 14.38 15.76 15.98 16.39 17.08 17.42 17.62 19.17 19.25 19.44 20.11 20.38 21.32 21.81 22.40 27.50 27.53 28.10 28.19 33.90 34.18 34.45 37.00 38.23 38.42 39.48 42.08

(0.500, 0.500, 0.000): 1.89 2.17 2.34 2.87 3.27 3.34 3.46 3.82 4.35 4.86 4.91 5.32 6.68 6.99 7.14 7.44 7.49 7.55 7.58 7.86 8.06 8.14 8.74 8.86 9.55 9.85 10.01 10.34 10.63 10.76 11.10 11.79 14.58 14.63 15.42 16.22 16.57 16.81 17.42 17.61 19.20 19.24 19.49 19.73 21.11 21.40 22.00 22.31 27.28 27.65 27.83 28.23 33.97 34.04 34.98 36.54 38.23 38.59 39.09 39.91
